# A search for the whole electrode reaction for F1-1: K3RbV8Ag3AuO24

Its self-consistent runs, the preliminary ones and those for corrections included. Energies and band edges depend on the cutoff and k-points, and different programs and functionals share no zero
| Program | Functional | Cutoff (eV) | Cell | Å³/atom | k-points | Energy (eV) | Pressure (GPa) | Largest force (eV/Å) |
| --- | --- | --- | --- | --- | --- | --- | --- | --- |
| VASP | r2scan+rvv10 (spin) | 500 | Ag2Au2O4 | 14.526 | 18 | −161.27386 |  | 0.0657 |
| VASP | r2scan+rvv10 | 600 | Ag2Au2O4 | 14.085 | 11 | −161.33300 | 0.041 | 0.0013 |
| VASP | r2scan+rvv10 | 600 | Ag2Au2O4 | 14.103 | 18 | −161.32887 | −0.028 | 0.0041 |
| VASP | r2scan+rvv10 | 600 | Ag2Au2O4 | 14.103 | 66 | −161.33318 | −0.001 | 0.0076 |
| VASP | r2scan+rvv10 | 600 | Ag2Au2O4 | 14.103 | 63 | −161.33326 | 0.000 | 0.0076 |
| VASP | r2scan+rvv10 (spin) | 500 | V4Ag4O12 | 12.446 | 9 | −245.12020 |  | 0.6026 |
| VASP | r2scan+rvv10 | 600 | V4Ag4O12 | 12.219 | 6 | −245.32517 | 0.113 | 0.0367 |
| VASP | r2scan+rvv10 | 600 | V4Ag4O12 | 12.219 | 33 | −245.32149 | 0.077 | 0.0368 |
| VASP | r2scan+rvv10 (spin) | 500 | K3V5O14 | 14.844 | 8 | −240.78614 |  | 0.8259 |
| VASP | r2scan+rvv10 | 600 | K3V5O14 | 14.301 | 6 | −240.95703 | −0.049 | 0.0113 |
| VASP | r2scan+rvv10 | 600 | K3V5O14 | 14.301 | 16 | −240.95821 | −0.031 | 0.0108 |
| VASP | r2scan+rvv10 (spin) | 500 | Rb3V5O14 | 15.825 | 8 | −264.05617 |  | 0.8256 |
| VASP | r2scan+rvv10 | 600 | Rb3V5O14 | 15.197 | 4 | −264.22928 | −0.039 | 0.0121 |
| VASP | r2scan+rvv10 | 600 | Rb3V5O14 | 15.197 | 16 | −264.22992 | −0.022 | 0.0150 |
| VASP | r2scan+rvv10 (spin) | 500 | K2V4Ag2O12 | 14.978 | 9 | −230.82541 |  | 0.5383 |
| VASP | r2scan+rvv10 | 600 | K2V4Ag2O12 | 14.632 | 6 | −231.00874 | −0.023 | 0.0304 |
| VASP | r2scan+rvv10 | 600 | K2V4Ag2O12 | 14.632 | 24 | −231.00837 | −0.032 | 0.0303 |
| VASP | r2scan+rvv10 (spin) | 500 | Li16Ag10 | 16.644 | 4 | −255.78472 |  | 0.0268 |
| VASP | r2scan+rvv10 | 600 | Li16Ag10 | 16.288 | 4 | −256.07213 | 0.004 | 0.0158 |
| VASP | r2scan+rvv10 (spin) | 500 | Li16Ag10 | 16.288 | 8 | −255.66949 |  | 0.0608 |
| VASP | r2scan+rvv10 | 500 | Li16Ag10 | 16.288 | 8 | −255.66948 |  | 0.0631 |
| VASP | r2scan+rvv10 | 600 | Li16Ag10 | 16.288 | 10 | −255.95654 | 0.004 | 0.0564 |
| VASP | r2scan+rvv10 (spin) | 500 | Li3Au1 | 15.498 | 8 | −63.04954 |  | 0.0000 |
| VASP | r2scan+rvv10 | 600 | Li3Au1 | 15.122 | 10 | −63.08870 | 0.014 | 0.0000 |
| VASP | r2scan+rvv10 | 600 | Li3Au1 | 15.122 | 72 | −63.06380 | −0.080 | 0.0000 |
| VASP | r2scan+rvv10 (spin) | 500 | Li2O1 | 7.961 | 16 | −19.90133 |  | 0.0000 |
| VASP | r2scan+rvv10 | 600 | Li2O1 | 7.968 | 10 | −19.90801 | 0.002 | 0.0000 |
| VASP | r2scan+rvv10 | 600 | Li2O1 | 7.968 | 35 | −19.90823 | 0.003 | 0.0000 |
| VASP | r2scan+rvv10 (spin) | 500 | K1 | 78.046 | 8 | −8.09404 |  | 0.0000 |
| VASP | r2scan+rvv10 (spin) | 600 | K1 | 74.975 | 16 | −8.14688 | 0.007 | 0.0000 |
| VASP | r2scan+rvv10 (spin) | 600 | K1 | 75.104 | 16 | −8.14689 | 0.002 | 0.0000 |
| VASP | r2scan+rvv10 | 600 | K1 | 74.975 | 56 | −8.15328 | −0.002 | 0.0000 |
| VASP | r2scan+rvv10 (spin) | 500 | Rb1 | 95.681 | 12 | −15.84142 |  | 0.0000 |
| VASP | r2scan+rvv10 | 600 | Rb1 | 92.631 | 27 | −15.85300 | 0.000 | 0.0000 |
| VASP | r2scan+rvv10 | 600 | Rb1 | 92.631 | 126 | −15.86343 | −0.000 | 0.0000 |
| VASP | r2scan+rvv10 (spin) | 500 | V1 | 13.264 | 20 | −15.80041 |  | 0.0000 |
| VASP | r2scan+rvv10 | 600 | V1 | 13.171 | 56 | −15.80144 | 0.162 | 0.0000 |
| VASP | r2scan+rvv10 (spin) | 500 | V1 | 13.171 | 120 | −15.79178 |  | 0.0000 |
| VASP | r2scan+rvv10 | 500 | V1 | 13.171 | 120 | −15.79178 |  | 0.0000 |
| VASP | r2scan+rvv10 (spin) | 500 | V2 | 13.171 | 70 | −31.56998 |  | 0.0000 |
| VASP | r2scan+rvv10 | 500 | V1 | 13.171 | 125 | −15.78635 |  | 0.0000 |
| VASP | r2scan+rvv10 (spin) | 500 | V2 | 13.171 | 333 | −31.57480 |  | 0.0000 |
| VASP | r2scan+rvv10 | 500 | V1 | 13.171 | 145 | −15.78752 |  | 0.0000 |
| VASP | r2scan+rvv10 | 600 | V1 | 13.171 | 286 | −15.80217 | −0.008 | 0.0000 |
| VASP | r2scan+rvv10 (spin) | 500 | Li5Ag4Au1 | 15.484 | 9 | −146.92938 |  | 0.0698 |
| VASP | r2scan+rvv10 | 600 | Li5Ag4Au1 | 15.072 | 12 | −146.98898 | 0.016 | 0.0214 |
| VASP | r2scan+rvv10 (spin) | 500 | Li5Ag4Au1 | 15.072 | 28 | −146.81115 |  | 0.0783 |
| VASP | r2scan+rvv10 | 500 | Li5Ag4Au1 | 15.072 | 28 | −146.81115 |  | 0.0786 |
| VASP | r2scan+rvv10 | 600 | Li5Ag4Au1 | 15.072 | 45 | −146.95239 | 0.157 | 0.0406 |
| VASP | r2scan+rvv10 (spin) | 500 | Li6Au2Ag2 | 15.642 | 12 | −163.82137 |  | 0.0758 |
| VASP | r2scan+rvv10 | 600 | Li6Au2Ag2 | 15.376 | 18 | −163.88803 | −0.021 | 0.0132 |
| VASP | r2scan+rvv10 (spin) | 500 | Li6Au2Ag2 | 15.376 | 50 | −163.78425 |  | 0.0548 |
| VASP | r2scan+rvv10 | 500 | Li6Au2Ag2 | 15.376 | 50 | −163.78426 |  | 0.0624 |
| VASP | r2scan+rvv10 | 600 | Li6Au2Ag2 | 15.376 | 94 | −163.86973 | 0.074 | 0.0460 |
